# Thermal expansion and heat capacity: NaB4SbF16, polymorph S173

The nominal charges in NaB4SbF16 are Na +1, B +3, Sb +3 and F -1.

Thermal expansion and heat capacity of polymorph S173, from harmonic phonons in the learned potential
| At 300 K | Value | Error bar | The bar covers |
| --- | --- | --- | --- |
| Volume expansion, first order (10⁻⁶/K) | 174.1 | ±3.6 | supercell, mesh and strain |
| Grüneisen parameter, αBV/Cv | 1.09 | ±0.03 | supercell, mesh and strain |
| Cp (J/(K mol of atoms)) | 18.60 | ±0.06 | supercell, mesh and strain; the expansion's bar |
| Vibrational entropy (J/(K mol of atoms)) | 24.56 | ±0.01 | supercell, mesh and strain |
| Static bulk modulus (GPa) | 14.3 | ±0.1 | supercell, mesh and strain |
| Cp (J/(g K)) | 0.832 | ±0.003 | supercell, mesh and strain; the expansion's bar |
| Debye temperature of the hot limit, from the mean square frequency (K) | 1097 | not calculated | nothing |

Linear expansion of S173 at 300 K, to first order (10⁻⁶/K)
| Run | Along a | Along b | Along c | Least principal value | Middle | Greatest |
| --- | --- | --- | --- | --- | --- | --- |
| Main | 89.0 | 57.5 | 62.4 | 6.5 | 57.5 | 110.1 |
| Repeated with other settings | 93.4 | 56.1 | 62.3 | 9.3 | 56.1 | 112.3 |

Against temperature
| T (K) | Volume expansion, first order (10⁻⁶/K) | Volume expansion, quasi-harmonic over volume (10⁻⁶/K) | Cp, first order (J/(g K)) | Bulk modulus, quasi-harmonic over volume (GPa) |
| --- | --- | --- | --- | --- |
| 100 | 142.1 | none | 0.455 | none |
| 200 | 166.8 | none | 0.682 | none |
| 300 | 174.1 | none | 0.832 | none |

Sources of the error bar on the first-order volume expansion of S173, added in quadrature
| Source | Arithmetic | Change (10⁻⁶/K) |
| --- | --- | --- |
| supercell, mesh and strain | 177.67 − 174.07 | 3.60 |

Limits and warnings
No bar covers anharmonicity beyond the quasi-harmonic level or the functional's error.
For S173 the route over volume gave too little to compare with, so the expansion's bar lacks the two theories' difference, which may be its largest part.
With the force constants interpolated between the supercell's own wave vectors, S173 has imaginary modes down to 0.18i THz, which are left out of any sum that meets them. At q = (−1/8, 0, 0) in the conventional cell's reciprocal axes, interpolation gives 0.18i THz, and a supercell that holds that wave vector gives 0.26 THz. So that mode is an artefact of the interpolation.
In S173 55% of the rms force at 300 K isn't harmonic, so its values at that temperature and above are rough.
For Na in S173 41% of the rms force isn't harmonic at 100 K, so that element's motion is rough from there.
No separate long-range electric term is added to the phonons, so the splitting of longitudinal from transverse optical modes is missing at Γ and rough near it.
Values above room temperature assume that the phase survives.

Wall time and hardware
The relaxation and the phonons at rest, under strain and at each volume, with their tests, in the learned potential, for S173 (44 atoms in the cell): 160 s on one H100 and 20 CPU cores, both shared with up to five other calculations.
